# Excerpts of the magnetic runs: Ca3Cr2Ga2O3F18 (part 1 of 3)

The nominal charges in Ca3Cr2Ga2O3F18 are Ca +2, Cr +6, Ga +3, O -2 and F -1.

Starting structure, polymorph F2 (state F2-12), as r²SCAN+rVV10 relaxed it
atoms  volume (Å³ an atom)
56     13.666

Our DFT code, linear response in r²SCAN+U, polymorph F2, in a first state, with U in = Cr 4.0 eV, cell repeated 1×1×1
Crystal: 56 atoms, lattice volume = 765.283 Å³
Cr (atom 48 and its equivalents): n₀ = 3.9886, χ₀ = -0.1599 eV⁻¹, χ = -0.1064 eV⁻¹, U = 3.142 eV
Cr (atom 49 and its equivalents): n₀ = 3.9664, χ₀ = -0.1603 eV⁻¹, χ = -0.1066 eV⁻¹, U = 3.142 eV
Cr (atom 50 and its equivalents): n₀ = 4.0387, χ₀ = -0.4260 eV⁻¹, χ = -0.1293 eV⁻¹, U = 5.385 eV
Cr (atom 51 and its equivalents): n₀ = 4.0391, χ₀ = -0.4269 eV⁻¹, χ = -0.1293 eV⁻¹, U = 5.393 eV

Our DFT code, linear response in r²SCAN+U, polymorph F2, in the lowest state of the search below, with U in = Cr 4.27 eV, cell repeated 1×1×1
Crystal: 56 atoms, lattice volume = 765.283 Å³
Cr (atom 48 and its equivalents): n₀ = 3.9811, χ₀ = -0.1582 eV⁻¹, χ = -0.1057 eV⁻¹, U = 3.145 eV
Cr (atom 49 and its equivalents): n₀ = 3.9589, χ₀ = -0.1587 eV⁻¹, χ = -0.1059 eV⁻¹, U = 3.144 eV
Cr (atom 50 and its equivalents): n₀ = 4.0337, χ₀ = -0.4232 eV⁻¹, χ = -0.1289 eV⁻¹, U = 5.393 eV
Cr (atom 51 and its equivalents): n₀ = 4.0341, χ₀ = -0.4260 eV⁻¹, χ = -0.1289 eV⁻¹, U = 5.408 eV

U by element, polymorph F2. The U used comes from the state before the last search, as the mean over that element's sites, and the last column is how far it moves when recalculated in that search's lowest state
element  U used (eV)  from             change (eV)
Cr       4.27         linear response  0.0

Occupation-matrix control in r²SCAN+U, polymorph F2, Cr with 0 electrons on two of the cell's four Cr ions, over which the whole cell's energy is shared, while the others start as they last ended: 1 of 1 starts converged (the shell has 1 high-spin filling), and the lowest 1 are listed. Heights are counted from the state that the search began with, which lies below them all
start           above lowest (eV an ion)  gap (eV)  moments (μB)
↑ none, ↓ none  1.2955                    1.22      O |m| 0.36 to 0.58 Cr |m| 0.79 to 1.02

Occupation-matrix control in r²SCAN+U, polymorph F2, Cr with 1 electrons on two of the cell's four Cr ions, over which the whole cell's energy is shared, while the others start as they last ended: 5 of 5 starts converged, and the lowest 5 end within 1 meV an ion of each other
above lowest (eV an ion)  gap (eV)  moments (μB)
0.0000                    1.23      O |m| 0.36 to 0.58 Cr |m| 1.02 to 2.39

Our DFT code, U-ramping in r²SCAN+U, polymorph F2 (some columns)
ramp step   1: up U = 0.0000 eV  F+E_penalty+E_count = -72234.22112929 eV  (n_scf = 27, accepted)
ramp step   2: up U = 0.2500 eV  F+E_penalty+E_count = -72233.46485006 eV  (n_scf = 13, accepted)
ramp step   3: up U = 0.5000 eV  F+E_penalty+E_count = -72232.71105399 eV  (n_scf = 13, accepted)
ramp step   4: up U = 1.0000 eV  F+E_penalty+E_count = -72231.21095330 eV  (n_scf = 13, accepted)
ramp step   5: up U = 1.5000 eV  F+E_penalty+E_count = -72229.72097653 eV  (n_scf = 14, accepted)
ramp step   6: up U = 2.2500 eV  F+E_penalty+E_count = -72227.50556670 eV  (n_scf = 15, accepted)
ramp step   7: up U = 3.0000 eV  F+E_penalty+E_count = -72225.31483135 eV  (n_scf = 15, accepted)
ramp step   8: up U = 3.7500 eV  F+E_penalty+E_count = -72223.15079710 eV  (n_scf = 16, accepted)
ramp step   9: up U = 4.2700 eV  F+E_penalty+E_count = -72221.66758942 eV  (n_scf = 16, accepted)

The routes to the ground state at that U, polymorph F2. Each is named for its start, which the run is free to leave. The fillings tried have the nominal charge's count of electrons, or one within an electron of it. Where none of them beat the state that the search began with, an element's lowest filling is that state's
route                          E (eV)        gap (eV)  moments (μB)
lowest of all                  -72221.66759  1.222     O +0.56,+0.58,-0.36,+0.56,+0.58,-0.36 Cr +2.39,+2.37,+1.02,+1.02
each element's lowest filling  -72221.66759  1.223     O +0.56,+0.59,-0.36,+0.56,+0.58,-0.36 Cr +2.39,+2.37,+1.02,+1.02
Our code's search              -72221.66759  1.223     O +0.56,+0.58,-0.36,+0.56,+0.58,-0.36 Cr +2.39,+2.37,+1.02,+1.02
U-ramping                      -72221.66759  1.222     O +0.56,+0.58,-0.36,+0.56,+0.58,-0.36 Cr +2.39,+2.37,+1.02,+1.02

Unlike fillings after relaxation of the cell and atoms in r²SCAN+U+D4, polymorph F2. The spin orders are calculated on filling 1
state      atoms  volume (Å³ an atom)  space group  E (eV)        gap (eV)  moments (μB)
filling 1  56     13.854               P1           -72224.68794  1.024     O +0.56,+0.58,-0.40,+0.56,+0.58,-0.39 Cr +2.41,+2.39,+1.07,+1.07
filling 2  56     13.827               P1           -72222.10851  0.98      O +0.56,+0.58,-0.40,+0.56,+0.58,-0.39 Cr +0.80,+0.80,+1.07,+1.07

The same in HSE06+D4, polymorph F2
state      E (eV)        gap (eV)  moments (μB)
filling 1  -72092.25244  2.944     O +0.55,+0.58,-0.25,+0.55,+0.58,-0.25 Cr +2.40,+2.38,+0.90,+0.90
filling 2  -72089.98119  2.275     O +0.56,+0.58,-0.25,+0.55,+0.58,-0.24 Cr +0.80,+0.80,+0.90,+0.90

The primitive cell to which the supercells and wavevectors below refer, and its spins, polymorph F2
a =   7.3156  -0.0181   0.0291  (Å; length 7.316)
b =   0.8362   8.9818  -0.0293  (Å; length 9.021)
c =   2.0320   4.0281  11.7981  (Å; length 12.631)
element  fractional position   moment (μB)
O        0.4550 0.6819 0.8399  +0.56
O        0.8928 0.6003 0.3365  +0.56
Cr       0.6794 0.0164 0.5712  +2.41
Cr       0.5803 0.0665 0.9902  +2.39
Cr       0.9756 0.4018 0.6996  +1.07
Cr       0.4816 0.4035 0.2007  +1.07

Collinear spin orders in r²SCAN+U, polymorph F2, with each oxygen molecule as one spin at its centre: the lowest 14 of 34, each against parallel spins in its own supercell (rows of the matrix on the primitive cell)
supercell    spins         above parallel (meV a primitive cell)  gap (eV)
110/020/001  uudddddduuuu  -0.618                                 1.03
100/020/001  uuuuuudddddd  -0.385                                 1.03
100/010/001  uudddu        -0.125                                 1.03
100/010/002  uuuuuuuuduuu  0.031                                  1.02
100/010/001  uduuud        0.189                                  1.03
100/020/001  udddddduuuuu  0.269                                  1.03
100/010/001  udduud        0.325                                  1.03
100/020/001  uuduuudduddd  0.520                                  1.02
100/010/001  uududu        0.644                                  1.02
100/010/001  ududdd        0.788                                  1.02
100/010/001  uuuddu        0.876                                  1.03
100/010/001  uudddd        0.970                                  1.01
100/010/001  udduuu        1.260                                  1.01
110/020/001  uududddduduu  1.485                                  1.03



Our DFT code, HSE06, polymorph F2, the lowest order, run in supercell 110/020/001
Crystal: 112 atoms, lattice volume = 1551.679 Å³
Magnetization: 0.0000 μB (456.0000 up, 456.0000 down)
Absolute magnetization: 27.8820 μB (∫|ρ↑−ρ↓|, with the PAW one-centre terms)
E sigma→0 (E₀):  -144171.889008 eV

Our DFT code, HSE06, polymorph F2, a rival (uudddu in 100/010/001), run in supercell 110/020/001
Crystal: 112 atoms, lattice volume = 1551.679 Å³
Magnetization: -4.0000 μB (454.0000 up, 458.0000 down)
Absolute magnetization: 27.8744 μB (∫|ρ↑−ρ↓|, with the PAW one-centre terms)
E sigma→0 (E₀):  -144171.889074 eV

That rival above the lowest order, polymorph F2. It is the closest among the orders that fit one supercell with the lowest, kept their moments before the hybrid and differ from it in the fitted pairs' alignments. The hybrid's difference is rounded to a hundredth of a meV
functional  meV a primitive cell
r²SCAN+U    0.492
HSE06       -0.030
other orders that lie below that rival in r²SCAN+U and weren't run in HSE06: 1, the nearest within 0.233 meV of the lowest

No Monte Carlo for polymorph F2, as the fit doesn't determine the couplings: it misses an order that is left out by over two fifths of the rms energy
range of the orders' energies, a spin, over k_B (K): 10.3

The lowest order after its own relaxation in r²SCAN+U+D4, polymorph F2. A supercell has its own k-mesh, so this energy doesn't compare with the primitive cell's
state         atoms  volume (Å³ an atom)  space group  E (eV)         gap (eV)  moments (μB)
lowest order  112    13.853               P1           -144449.37763  1.026     O |m| 0.40 to 0.58 Cr -2.41,-2.39,-1.07,-1.07,+2.41,+2.39,+1.07,+1.07



Our DFT code, the lowest of the runs with spin–orbit coupling, polymorph F2. Fully relativistic potentials give this energy a zero of its own.
  R²SCAN+U gives a shell that isn't half full too little orbital moment, in an f shell by several times, so its orbital and total
  moments here are unreliable
Magnetization: |M| = 0.0000 μB,  M = (-0.0000, -0.0000, -0.0000) μB
E sigma→0 (E₀):  -144405.223783 eV
--- Hubbard shell moments (per corrected site; Tr N in electrons; μ in μ_B) ---
  shell 0 (Cr): Tr N=3.9692  μ_S=(+0.0000, -1.9914, -1.9914)  μ_L=(+0.0004, +0.0198, +0.0217)  μ=(+0.0004, -1.9716, -1.9696)
  shell 1 (Cr): Tr N=3.9461  μ_S=(+0.0000, -1.9884, -1.9884)  μ_L=(+0.0006, +0.0204, +0.0210)  μ=(+0.0006, -1.9680, -1.9674)
  shell 2 (Cr): Tr N=4.0258  μ_S=(+0.0000, -1.0503, -1.0504)  μ_L=(+0.0015, +0.0115, +0.0081)  μ=(+0.0015, -1.0388, -1.0423)
  shell 3 (Cr): Tr N=4.0263  μ_S=(+0.0000, -1.0482, -1.0483)  μ_L=(+0.0013, +0.0115, +0.0081)  μ=(+0.0014, -1.0367, -1.0402)
  shell 4 (Cr): Tr N=3.9692  μ_S=(-0.0000, +1.9914, +1.9914)  μ_L=(-0.0004, -0.0198, -0.0217)  μ=(-0.0004, +1.9716, +1.9696)
  (the other shells' lines are left out)

Our DFT code, high-frequency dielectric tensor by linear response in HSE06, polymorph F2, and the hybrid's share of exact exchange
  2.075    0.027   -0.038
  0.027    2.125    0.005
 -0.038    0.005    2.080
3 / trace = 3 / 6.280 = 0.478

Starting structure, polymorph F3 (state F3-4), as r²SCAN+rVV10 relaxed it
atoms  volume (Å³ an atom)
28     13.131

Our DFT code, linear response in r²SCAN+U, polymorph F3, in a first state, with U in = Cr 4.0 eV, cell repeated 1×1×1
Crystal: 28 atoms, lattice volume = 367.668 Å³
Cr (atom 24 and its equivalents): n₀ = 3.9708, χ₀ = -0.1609 eV⁻¹, χ = -0.1065 eV⁻¹, U = 3.172 eV
Cr (atom 25 and its equivalents): n₀ = 4.0220, χ₀ = -0.4281 eV⁻¹, χ = -0.1271 eV⁻¹, U = 5.529 eV

Our DFT code, linear response in r²SCAN+U, polymorph F3, in the lowest state of the search below, with U in = Cr 4.35 eV, cell repeated 1×1×1
Crystal: 28 atoms, lattice volume = 367.668 Å³
Cr (atom 24 and its equivalents): n₀ = 3.9611, χ₀ = -0.1586 eV⁻¹, χ = -0.1055 eV⁻¹, U = 3.172 eV
Cr (atom 25 and its equivalents): n₀ = 4.0157, χ₀ = -0.4216 eV⁻¹, χ = -0.1265 eV⁻¹, U = 5.533 eV

U by element, polymorph F3. The U used comes from the state before the last search, as the mean over that element's sites, and the last column is how far it moves when recalculated in that search's lowest state
element  U used (eV)  from             change (eV)
Cr       4.35         linear response  0.0

Occupation-matrix control in r²SCAN+U, polymorph F3, Cr with 0 electrons on one of the cell's two Cr ions, over which the whole cell's energy is shared, while the others start as they last ended: 1 of 1 starts converged (the shell has 1 high-spin filling), and the lowest 1 are listed
start           above lowest (eV an ion)  gap (eV)  moments (μB)
↑ none, ↓ none  0.0000                    1.29      O |m| 0.48 to 0.57 Cr -2.40,+1.14

Occupation-matrix control in r²SCAN+U, polymorph F3, Cr with 1 electrons on one of the cell's two Cr ions, over which the whole cell's energy is shared, while the others start as they last ended: 5 of 5 starts converged, and the lowest 5 end within 1 meV an ion of each other
above lowest (eV an ion)  gap (eV)  moments (μB)
0.0000                    1.29      O |m| 0.48 to 0.57 Cr +2.40,+1.15

Our DFT code, U-ramping in r²SCAN+U, polymorph F3 (some columns)
ramp step   1: up U = 0.0000 eV  F+E_penalty+E_count = -36116.94133701 eV  (n_scf = 24, accepted)
ramp step   2: up U = 0.2500 eV  F+E_penalty+E_count = -36116.56346275 eV  (n_scf = 12, accepted)
ramp step   3: up U = 0.5000 eV  F+E_penalty+E_count = -36116.18702339 eV  (n_scf = 12, accepted)
ramp step   4: up U = 1.0000 eV  F+E_penalty+E_count = -36115.43847354 eV  (n_scf = 13, accepted)
ramp step   5: up U = 1.5000 eV  F+E_penalty+E_count = -36114.69582032 eV  (n_scf = 14, accepted)
ramp step   6: up U = 2.2500 eV  F+E_penalty+E_count = -36113.59350407 eV  (n_scf = 15, accepted)
ramp step   7: up U = 3.0000 eV  F+E_penalty+E_count = -36112.50649771 eV  (n_scf = 16, accepted)
ramp step   8: up U = 3.7500 eV  F+E_penalty+E_count = -36111.43683860 eV  (n_scf = 16, accepted)
ramp step   9: up U = 4.3500 eV  F+E_penalty+E_count = -36110.59523787 eV  (n_scf = 17, accepted)

The routes to the ground state at that U, polymorph F3. Each is named for its start, which the run is free to leave. The fillings tried have the nominal charge's count of electrons, or one within an electron of it. Where none of them beat the state that the search began with, an element's lowest filling is that state's
route                          E (eV)        gap (eV)  moments (μB)
lowest of all                  -36110.59634  1.282     O +0.57,+0.57,-0.48 Cr -2.40,+1.14
each element's lowest filling  -36110.59523  1.284     O +0.57,+0.57,-0.48 Cr +2.40,+1.15
Our code's search              -36110.59634  1.282     O +0.57,+0.57,-0.48 Cr -2.40,+1.14
U-ramping                      -36110.59524  1.281     O +0.57,+0.57,-0.48 Cr +2.40,+1.15

The state that goes on, after relaxation of the cell and atoms in r²SCAN+U+D4, polymorph F3
state      atoms  volume (Å³ an atom)  space group  E (eV)        gap (eV)  moments (μB)
filling 1  28     13.281               P1           -36112.21847  0.807     O +0.57,+0.57,-0.83 Cr +2.42,+1.54

The primitive cell to which the supercells and wavevectors below refer, and its spins, polymorph F3
a =   6.8816   0.0313  -0.0014  (Å; length 6.882)
b =   3.2076   6.5515   0.0190  (Å; length 7.295)
c =   3.2779   1.9802   8.2716  (Å; length 9.115)
element  fractional position   moment (μB)
O        0.9885 0.5861 0.4490  +0.57
Cr       0.9525 0.0552 0.5246  +2.42
Cr       0.2290 0.5963 0.8002  +1.54

Collinear spin orders in r²SCAN+U, polymorph F3, with each oxygen molecule as one spin at its centre: the lowest 14 of 32, each against parallel spins in its own supercell (rows of the matrix on the primitive cell)
supercell    spins   above parallel (meV a primitive cell)  gap (eV)
100/011/002  uddduu  -0.739                                 0.81
200/010/001  uddduu  -0.621                                 0.81
100/020/001  uddduu  -0.503                                 0.80
101/010/002  uddduu  -0.391                                 0.81
101/010/002  uuuudd  -0.373                                 0.80
101/010/002  uuuddd  -0.357                                 0.81
100/020/001  uuuddd  -0.320                                 0.81
110/020/001  uddduu  -0.282                                 0.81
100/011/002  uuuddd  -0.060                                 0.81
101/011/002  uddduu  -0.041                                 0.81
101/011/002  ududud  0.106                                  0.81
100/010/001  udu     0.158                                  0.81
110/020/001  ududud  0.333                                  0.81
101/010/002  uuuduu  0.440                                  0.80

The order that is called the lowest from here on, polymorph F3
uddduu in 100/011/002

Heisenberg fit, E = −Σ J s·s′ over pairs of unit spins within 7.0 Å, polymorph F3: 32 orders, rms energy 0.999 meV, rms miss of an order that is left out 0.023 meV
pair   distance (Å)  pairs a cell  J (meV)  error (meV)
Cr–Cr  3.60–3.60     1             -0.435   0.003
Cr–Cr  5.22–5.22     1             0.498    0.003
Cr–Cr  6.47–6.49     2             0.003    0.002
Cr–Cr  6.53–6.53     1             0.009    0.003
Cr–Cr  6.88–6.88     2             0.007    0.002
Cr–O   3.82–3.82     1             -0.252   0.003
Cr–O   3.87–3.87     1             0.259    0.003
Cr–O   4.64–4.64     1             0.219    0.003
Cr–O   4.92–4.92     1             0.126    0.003
Cr–O   5.34–5.34     1             0.082    0.003
Cr–O   6.29–6.29     1             0.006    0.003
Cr–O   6.34–6.34     1             0.002    0.003
Cr–O   6.68–6.68     1             0.004    0.003
O–O    6.88–6.88     1             -0.003   0.004

Our DFT code, HSE06, polymorph F3, the lowest order, run in supercell 100/011/002
Crystal: 56 atoms, lattice volume = 743.721 Å³
Magnetization: 0.0000 μB (228.0000 up, 228.0000 down)
Absolute magnetization: 16.1287 μB (∫|ρ↑−ρ↓|, with the PAW one-centre terms)
E sigma→0 (E₀):  -72084.912782 eV

Our DFT code, HSE06, polymorph F3, a rival (uuuddd in 100/011/002), run in supercell 100/011/002
Crystal: 56 atoms, lattice volume = 743.721 Å³
Magnetization: 0.0000 μB (228.0000 up, 228.0000 down)
Absolute magnetization: 16.1267 μB (∫|ρ↑−ρ↓|, with the PAW one-centre terms)
E sigma→0 (E₀):  -72084.911466 eV

That rival above the lowest order, polymorph F3. It is the closest among the orders that fit one supercell with the lowest, kept their moments before the hybrid and differ from it in the fitted pairs' alignments. The hybrid's difference is rounded to a hundredth of a meV
functional  meV a primitive cell
r²SCAN+U    0.679
HSE06       0.660
other orders that lie below that rival in r²SCAN+U and weren't run in HSE06: 7, the nearest within 0.118 meV of the lowest

Classical Monte Carlo on the fitted couplings, without anisotropy, polymorph F3. The order parameter m is the root of the spins' share in their strongest wavevector, and the other columns are the largest cell's. χ is from the net moment's mean square with nothing subtracted, so in a cell with a net moment it grows with the cell
T (K)  m, 432 spins  m, 1152 spins  m, 4320 spins  C (k_B a spin)  χ (μB/T a spin)  net moment / saturation  wavevector
0.41   0.834         0.824          0.796          0.97            0.305            0.006                    0 0.5 0.5
0.544  0.794         0.781          0.763          1.03            0.316            0.007                    0 0.5 0.5
0.722  0.731         0.723          0.697          1.10            0.324            0.008                    0 0.5 0.5
0.958  0.643         0.620          0.607          0.97            0.29             0.009                    0 0.5 0.5
1.27   0.430         0.378          0.329          1.38            0.279            0.010                    0 0.5 0.5
1.69   0.253         0.181          0.106          0.93            0.25             0.011                    0.083 0.583 0.5
2.08   0.216         0.146          0.085          0.67            0.216            0.012                    0 0.5 0.4
2.77   0.195         0.127          0.072          0.50            0.224            0.014                    0 0.5 0.4

Peaks in that Monte Carlo, polymorph F3
spins  peak of m's variance (K)  maximum of smoothed C (K)  its height (k_B a spin)
432    1.29                      1.27                       1.26
1152   1.3                       1.27                       1.29
4320   1.28                      1.27                       1.37
peak of m's variance for 8 sets of couplings drawn from the fit's errors, each cooled through half as many temperatures, 432 spins (K): 1.3, 1.31, 1.32, 1.45, 1.27, 1.32, 1.26, 1.29
their standard deviation (K): 0.06
m at the lowest temperature (0.115 K), from the smallest cell to the largest: 0.913, 0.853, 0.955
the largest cell's strongest wavevector at the 35 temperatures below the peak: 0 0.5 0.5 at 18; 0.167 0.583 0.7 at 17
its highest m there: 0.955
changes of that wavevector where m > 0.7: 0.33–0.38 K, [0.167, 0.583, 0.7] to [0.0, 0.5, 0.5]

The lowest order after its own relaxation in r²SCAN+U+D4, polymorph F3. A supercell has its own k-mesh, so this energy doesn't compare with the primitive cell's
state         atoms  volume (Å³ an atom)  space group  E (eV)       gap (eV)  moments (μB)
lowest order  56     13.275               P1           -72224.4389  0.815     O +0.57,+0.57,+0.83,-0.57,-0.57,-0.83 Cr -2.42,-1.54,+2.42,+1.54


Our DFT code, the lowest of the runs with spin–orbit coupling, polymorph F3. Fully relativistic potentials give this energy a zero of its own.
  R²SCAN+U gives a shell that isn't half full too little orbital moment, in an f shell by several times, so its orbital and total
  moments here are unreliable
Magnetization: |M| = 0.0000 μB,  M = (-0.0000, +0.0000, -0.0000) μB
E sigma→0 (E₀):  -72202.249242 eV
--- Hubbard shell moments (per corrected site; Tr N in electrons; μ in μ_B) ---
  shell 0 (Cr): Tr N=3.9499  μ_S=(-2.7031, -0.7439, +0.2340)  μ_L=(+0.0283, +0.0077, -0.0022)  μ=(-2.6748, -0.7362, +0.2319)
  shell 1 (Cr): Tr N=3.9993  μ_S=(-1.9915, -0.5480, +0.1724)  μ_L=(+0.0201, +0.0045, -0.0027)  μ=(-1.9714, -0.5435, +0.1697)
  shell 2 (Cr): Tr N=3.9499  μ_S=(+2.7031, +0.7439, -0.2340)  μ_L=(-0.0283, -0.0077, +0.0022)  μ=(+2.6748, +0.7362, -0.2319)
  shell 3 (Cr): Tr N=3.9993  μ_S=(+1.9915, +0.5480, -0.1724)  μ_L=(-0.0201, -0.0045, +0.0027)  μ=(+1.9714, +0.5435, -0.1697)



Our DFT code, high-frequency dielectric response in HSE06, polymorph F3
The run left the spins that it started with, so it sets no share of exact exchange, and the final method is HSE06+D4.

On the structure relaxed in HSE06+D4, polymorph F3 (56 atoms, P1, 13.442 Å³ an atom). The gaps are between the points of a coarse k-mesh, and so are upper limits
method and order          E (eV)        gap (eV)  net moment (μB)  moments (μB)
HSE06+D4, lowest order    -72092.15696  3.165     0.0              O +0.56,+0.55,+0.24,-0.56,-0.55,-0.24 Cr -2.40,-0.87,+2.40,+0.87
HSE06+D4, parallel spins  -72092.14365  3.16      12.0             O +0.56,+0.55,-0.24,+0.56,+0.55,-0.24 Cr +2.40,+0.87,+2.40,+0.87
runs in which some moments turned over or changed size, to under a third, and which so ended in another state than they started in: that relaxation

The lowest order's own cell after that relaxation, and its moments over 0.3 μB, polymorph F3. Some moments turned over or were lost in that relaxation, so this is no longer the lowest order
a =  -6.8773   0.0691   0.0208  (Å; length 6.878)
b =  -0.1140   4.6405  -8.3003  (Å; length 9.510)
c =   0.5435  -8.5551  -8.2981  (Å; length 11.931)
element  fractional position   moment (μB)
O        0.9835 0.5716 0.9878  +0.56
O        0.0159 0.6502 0.0493  +0.55
Cr       0.2546 0.2663 0.2079  -2.40
Cr       0.5778 0.4000 0.8112  -0.87
O        0.4835 0.0716 0.4878  -0.56
O        0.5159 0.1502 0.5493  -0.55
Cr       0.7546 0.7663 0.7079  +2.40
Cr       0.0779 0.9000 0.3112  +0.87

Our DFT code, HSE06+D4, polymorph F3: the lowest order once more, with slower mixing and whole bands filled, since none of the final hybrid runs ended in it. It is on the structure that r²SCAN+U+D4 relaxed, at 500 eV and on a 2×2×1 k-mesh
Crystal: 56 atoms, lattice volume = 743.385 Å³
Magnetization: 0.0000 μB (228.0000 up, 228.0000 down)
Absolute magnetization: 16.1173 μB (∫|ρ↑−ρ↓|, with the PAW one-centre terms)
E sigma→0 (E₀):  -72091.517413 eV
gap on that mesh (eV): 2.785
element  moment in r²SCAN+U (μB)  in HSE06 (μB)
O        +0.57                    +0.56
O        +0.57                    +0.57
O        +0.83                    +0.66
Cr       -2.42                    -2.41
Cr       -1.54                    -1.32
O        -0.57                    -0.56
O        -0.57                    -0.57
O        -0.83                    -0.66
Cr       +2.42                    +2.41
Cr       +1.54                    +1.32

Starting structure, polymorph S16, as r²SCAN+rVV10 relaxed it
atoms  volume (Å³ an atom)
28     13.432

Our DFT code, linear response in r²SCAN+U, polymorph S16, in a first state, with U in = Cr 4.0 eV, cell repeated 1×1×1
Crystal: 28 atoms, lattice volume = 376.093 Å³
Cr (atom 24 and its equivalents): n₀ = 3.9842, χ₀ = -0.1604 eV⁻¹, χ = -0.1064 eV⁻¹, U = 3.166 eV
Cr (atom 25 and its equivalents): n₀ = 4.0377, χ₀ = -0.4289 eV⁻¹, χ = -0.1275 eV⁻¹, U = 5.514 eV

Our DFT code, linear response in r²SCAN+U, polymorph S16, in the lowest state of the search below, with U in = Cr 4.34 eV, cell repeated 1×1×1
Crystal: 28 atoms, lattice volume = 376.093 Å³
Cr (atom 24 and its equivalents): n₀ = 3.9748, χ₀ = -0.1598 eV⁻¹, χ = -0.1057 eV⁻¹, U = 3.206 eV
Cr (atom 25 and its equivalents): n₀ = 4.0317, χ₀ = -0.4223 eV⁻¹, χ = -0.1267 eV⁻¹, U = 5.523 eV

U by element, polymorph S16. The U used comes from the state before the last search, as the mean over that element's sites, and the last column is how far it moves when recalculated in that search's lowest state
element  U used (eV)  from             change (eV)
Cr       4.34         linear response  0.02

Occupation-matrix control in r²SCAN+U, polymorph S16, Cr with 0 electrons on one of the cell's two Cr ions, over which the whole cell's energy is shared, while the others start as they last ended: 1 of 1 starts converged (the shell has 1 high-spin filling), and the lowest 1 are listed. Heights are counted from the state that the search began with, which lies below them all
start           above lowest (eV an ion)  gap (eV)  moments (μB)
↑ none, ↓ none  0.0009                    1.11      O |m| 0.50 to 0.59 Cr -2.38,+1.17

Occupation-matrix control in r²SCAN+U, polymorph S16, Cr with 1 electrons on one of the cell's two Cr ions, over which the whole cell's energy is shared, while the others start as they last ended: 5 of 5 starts converged, and the lowest 5 end within 1 meV an ion of each other
above lowest (eV an ion)  gap (eV)  moments (μB)
0.0000                    1.12      O |m| 0.50 to 0.59 Cr +2.38,+1.17

Our DFT code, U-ramping in r²SCAN+U, polymorph S16 (some columns)
ramp step   1: up U = 0.0000 eV  F+E_penalty+E_count = -36117.03486423 eV  (n_scf = 25, accepted)
ramp step   2: up U = 0.2500 eV  F+E_penalty+E_count = -36116.65810834 eV  (n_scf = 12, accepted)
ramp step   3: up U = 0.5000 eV  F+E_penalty+E_count = -36116.28270338 eV  (n_scf = 12, accepted)
ramp step   4: up U = 1.0000 eV  F+E_penalty+E_count = -36115.53605660 eV  (n_scf = 13, accepted)
ramp step   5: up U = 1.5000 eV  F+E_penalty+E_count = -36114.79520485 eV  (n_scf = 14, accepted)
ramp step   6: up U = 2.2500 eV  F+E_penalty+E_count = -36113.69566292 eV  (n_scf = 15, accepted)
ramp step   7: up U = 3.0000 eV  F+E_penalty+E_count = -36112.61182157 eV  (n_scf = 15, accepted)
ramp step   8: up U = 3.7500 eV  F+E_penalty+E_count = -36111.54597392 eV  (n_scf = 16, accepted)
ramp step   9: up U = 4.3400 eV  F+E_penalty+E_count = -36110.72181827 eV  (n_scf = 15, accepted)

The routes to the ground state at that U, polymorph S16. Each is named for its start, which the run is free to leave. The fillings tried have the nominal charge's count of electrons, or one within an electron of it. Where none of them beat the state that the search began with, an element's lowest filling is that state's
route                          E (eV)        gap (eV)  moments (μB)
lowest of all                  -36110.72182  1.113     O +0.55,+0.59,-0.51 Cr +2.38,+1.18
each element's lowest filling  -36110.72179  1.115     O +0.55,+0.59,-0.50 Cr +2.38,+1.17
Our code's search              -36110.72182  1.114     O +0.55,+0.59,-0.51 Cr +2.38,+1.18
U-ramping                      -36110.72182  1.113     O +0.55,+0.59,-0.51 Cr +2.38,+1.18

The state that goes on, after relaxation of the cell and atoms in r²SCAN+U+D4, polymorph S16
state      atoms  volume (Å³ an atom)  space group  E (eV)        gap (eV)  moments (μB)
filling 1  28     13.666               P1           -36112.27843  0.81      O +0.52,+0.56,-0.87 Cr +2.40,+1.63

The primitive cell to which the supercells and wavevectors below refer, and its spins, polymorph S16
a =   6.9145  -0.0190  -0.0036  (Å; length 6.914)
b =  -2.9762   6.6937   0.0428  (Å; length 7.326)
c =  -2.3881  -1.0739   8.2721  (Å; length 8.677)
element  fractional position   moment (μB)
O        0.2629 0.7571 0.6627  +0.53
Cr       0.8035 0.7634 0.0167  +2.40
Cr       0.6549 0.3144 0.4541  +1.63

Collinear spin orders in r²SCAN+U, polymorph S16, with each oxygen molecule as one spin at its centre: the lowest 14 of 38, each against parallel spins in its own supercell (rows of the matrix on the primitive cell)
supercell    spins      above parallel (meV a primitive cell)  gap (eV)
100/030/001  uuuuuuddd  0.049                                  0.81
100/020/001  uuuddd     0.074                                  0.81
100/010/003  uuuuuuddd  0.114                                  0.81
100/010/002  uuuddd     0.171                                  0.81
100/012/003  uuuuuuddd  0.178                                  0.81
100/011/002  uuuddd     0.267                                  0.81
101/012/003  uuuduuudd  0.691                                  0.81
110/030/001  uuuduuudd  0.751                                  0.81
101/011/002  uddduu     1.038                                  0.81
101/010/002  uddduu     1.091                                  0.81
110/020/001  uddduu     1.127                                  0.81
200/010/001  uddduu     1.205                                  0.81
100/011/002  ududud     1.527                                  0.81
100/010/002  ududud     1.568                                  0.81

The order that is called the lowest from here on, polymorph S16
uuu in 100/010/001

Heisenberg fit, E = −Σ J s·s′ over pairs of unit spins within 7.0 Å, polymorph S16: 38 orders, rms energy 48.026 meV, rms miss of an order that is left out 0.516 meV
pair   distance (Å)  pairs a cell  J (meV)  error (meV)
Cr–Cr  5.06–5.06     1             0.839    0.051
Cr–Cr  5.51–5.51     1             0.045    0.050
Cr–Cr  5.81–5.81     1             0.060    0.048
Cr–Cr  6.12–6.12     1             0.022    0.050
Cr–Cr  6.45–6.45     1             0.015    0.050
Cr–Cr  6.91–6.91     2             0.047    0.045
Cr–O   4.04–4.04     1             0.067    0.051
Cr–O   4.20–4.20     1             36.487   0.052
Cr–O   4.34–4.34     1             0.030    0.051
Cr–O   5.06–5.06     1             0.735    0.052
Cr–O   5.51–5.51     1             -0.060   0.053
Cr–O   5.60–5.60     1             -0.013   0.052
Cr–O   6.96–6.96     1             -0.006   0.051
O–O    6.91–6.91     1             -0.351   0.093

Our DFT code, HSE06, polymorph S16, the lowest order, run in supercell 100/020/001
Crystal: 56 atoms, lattice volume = 765.289 Å³
Magnetization: 12.0000 μB (234.0000 up, 222.0000 down)
Absolute magnetization: 16.5632 μB (∫|ρ↑−ρ↓|, with the PAW one-centre terms)
E sigma→0 (E₀):  -72085.074859 eV

Our DFT code, HSE06, polymorph S16, a rival (uuuddd in 100/020/001), run in supercell 100/020/001
Crystal: 56 atoms, lattice volume = 765.289 Å³
Magnetization: 0.0000 μB (228.0000 up, 228.0000 down)
Absolute magnetization: 16.5613 μB (∫|ρ↑−ρ↓|, with the PAW one-centre terms)
E sigma→0 (E₀):  -72085.074774 eV

That rival above the lowest order, polymorph S16. It is the closest among the orders that fit one supercell with the lowest, kept their moments before the hybrid and differ from it in the fitted pairs' alignments. The hybrid's difference is rounded to a hundredth of a meV
functional  meV a primitive cell
r²SCAN+U    0.074
HSE06       0.040
other orders that lie below that rival in r²SCAN+U and weren't run in HSE06: 1, the nearest within 0.049 meV of the lowest



The lowest order after its own relaxation in r²SCAN+U+D4, polymorph S16
state         atoms  volume (Å³ an atom)  space group  E (eV)        gap (eV)  moments (μB)
lowest order  28     13.666               P1           -36112.27843  0.81      O +0.52,+0.56,-0.87 Cr +2.40,+1.63


Our DFT code, the lowest of the runs with spin–orbit coupling, polymorph S16. Fully relativistic potentials give this energy a zero of its own.
  R²SCAN+U gives a shell that isn't half full too little orbital moment, in an f shell by several times, so its orbital and total
  moments here are unreliable
Magnetization: |M| = 5.9984 μB,  M = (+4.9142, +3.3067, -0.9478) μB
E sigma→0 (E₀):  -36101.272433 eV
--- Hubbard shell moments (per corrected site; Tr N in electrons; μ in μ_B) ---
  shell 0 (Cr): Tr N=3.9614  μ_S=(+2.3117, +1.5552, -0.4458)  μ_L=(-0.0252, -0.0167, +0.0043)  μ=(+2.2864, +1.5385, -0.4415)
  shell 1 (Cr): Tr N=4.0183  μ_S=(+1.7861, +1.2019, -0.3445)  μ_L=(-0.0221, -0.0159, +0.0023)  μ=(+1.7640, +1.1859, -0.3422)
